# Excerpts of the magnetic runs: CuBPbBr7 (part 1 of 5)

The nominal charges in CuBPbBr7 are Cu +2, B +3, Pb +2 and Br -1.

Starting structure, polymorph S41, as r²SCAN+rVV10 relaxed it
atoms  volume (Å³ an atom)
20     30.226

Our DFT code, linear response in r²SCAN+U, polymorph S41, in a first state, with U in = Cu 4.0 eV, cell repeated 2×2×1
Crystal: 80 atoms, lattice volume = 2418.044 Å³
Cu (atom 2 and its equivalents): n₀ = 9.5450, χ₀ = -0.1324 eV⁻¹, χ = -0.0896 eV⁻¹, U = 3.614 eV
Cu (atom 3 and its equivalents): n₀ = 9.5470, χ₀ = -0.1324 eV⁻¹, χ = -0.0894 eV⁻¹, U = 3.636 eV

Our DFT code, linear response in r²SCAN+U, polymorph S41, in the lowest state of the search below, with U in = Cu 3.62 eV, cell repeated 2×2×1
Crystal: 80 atoms, lattice volume = 2418.044 Å³
Cu (atom 2 and its equivalents): n₀ = 9.5409, χ₀ = -0.1330 eV⁻¹, χ = -0.0901 eV⁻¹, U = 3.578 eV
Cu (atom 3 and its equivalents): n₀ = 9.5429, χ₀ = -0.1329 eV⁻¹, χ = -0.0899 eV⁻¹, U = 3.600 eV

U by element, polymorph S41. The U used comes from the state before the last search, as the mean over that element's sites, and the last column is how far it moves when recalculated in that search's lowest state
element  U used (eV)  from             change (eV)
Cu       3.62         linear response  -0.03

Occupation-matrix control in r²SCAN+U, polymorph S41, Cu with 9 electrons: 5 of 5 starts converged (the shell has 5 high-spin fillings), and the lowest 5 are listed
start                                  above lowest (eV an ion)  gap (eV)  moments (μB)
↑ z2 xz yz x2-y2 xy, ↓ z2 xz yz xy     0.0000                    0.65      Cu +0.47,+0.47 Br |m| 0.00 to 0.19
↑ z2 xz yz x2-y2 xy, ↓ z2 yz x2-y2 xy  0.0000                    0.65      Cu +0.47,+0.47 Br |m| 0.00 to 0.19
↑ z2 xz yz x2-y2 xy, ↓ z2 xz x2-y2 xy  0.2010                    0.00      Cu +0.00,+0.00
↑ z2 xz yz x2-y2 xy, ↓ xz yz x2-y2 xy  0.2033                    0.00      Cu -0.01,-0.05
↑ z2 xz yz x2-y2 xy, ↓ z2 xz yz x2-y2  0.2082                    0.00      Cu +0.07,-0.07

Our DFT code, U-ramping in r²SCAN+U, polymorph S41 (some columns)
ramp step   1: up U = 0.0000 eV  F+E_penalty+E_count = -76530.24169486 eV  (n_scf = 29, accepted)
ramp step   2: up U = 0.2500 eV  F+E_penalty+E_count = -76530.17078025 eV  (n_scf = 8, accepted)
ramp step   3: up U = 0.5000 eV  F+E_penalty+E_count = -76530.10007486 eV  (n_scf = 8, accepted)
ramp step   4: up U = 1.0000 eV  F+E_penalty+E_count = -76529.95926880 eV  (n_scf = 9, accepted)
ramp step   5: up U = 1.5000 eV  F+E_penalty+E_count = -76529.81923876 eV  (n_scf = 9, accepted)
ramp step   6: up U = 2.2500 eV  F+E_penalty+E_count = -76529.61059407 eV  (n_scf = 11, accepted)
ramp step   7: up U = 3.0000 eV  F+E_penalty+E_count = -76529.40359459 eV  (n_scf = 11, accepted)
ramp step   8: up U = 3.6200 eV  F+E_penalty+E_count = -76529.23372317 eV  (n_scf = 11, accepted)

The routes to the ground state at that U, polymorph S41. Each is named for its start, which the run is free to leave. The fillings tried have the nominal charge's count of electrons, or one within an electron of it. Where none of them beat the state that the search began with, an element's lowest filling is that state's
route                          E (eV)        gap (eV)  moments (μB)
lowest of all                  -76529.23372  0.647     Cu +0.47,+0.47 Br |m| 0.00 to 0.19
each element's lowest filling  -76529.23372  0.647     Cu +0.47,+0.47 Br |m| 0.00 to 0.19
Our code's search              -76529.23372  0.647     Cu -0.47,-0.47 Br |m| 0.00 to 0.19
U-ramping                      -76529.23372  0.647     Cu +0.47,+0.47 Br |m| 0.00 to 0.19

The state that goes on, after relaxation of the cell and atoms in r²SCAN+U+D4, polymorph S41
state      atoms  volume (Å³ an atom)  space group  E (eV)        gap (eV)  moments (μB)
filling 1  20     31.667               P1           -76531.23449  0.595     Cu +0.48,+0.47 Br |m| 0.00 to 0.18

The primitive cell to which the supercells and wavevectors below refer, and its spins, polymorph S41
a =   4.2008   0.0387  -0.0041  (Å; length 4.201)
b =   0.5841   6.0758   0.0040  (Å; length 6.104)
c =   1.1051   2.4442  24.8368  (Å; length 24.981)
element  fractional position   moment (μB)
Cu       0.4680 0.5575 0.4926  +0.47
Cu       0.9709 0.0555 0.4926  +0.47

Collinear spin orders in r²SCAN+U, polymorph S41: the lowest 14 of 50, each against parallel spins in its own supercell (rows of the matrix on the primitive cell)
supercell    spins     above parallel (meV a primitive cell)  gap (eV)
101/013/004  uududdud  -32.011                                1.14
101/013/004  uuuddddu  -31.423                                1.11
101/013/004  uuuudddd  -30.574                                1.14
101/010/002  uudd      -30.416                                1.14
100/011/002  uudd      -30.366                                1.16
101/012/003  uududd    -23.183                                0.98
100/011/003  uududd    -23.023                                0.97
101/010/003  uuuddd    -22.883                                0.96
101/012/003  uuuudd    -21.667                                0.93
101/010/003  uuuudd    -21.486                                0.93
101/013/004  uuuududd  -20.661                                0.81
102/011/004  uuuduudd  -18.238                                0.89
101/012/004  uuuduudd  -18.129                                0.88
101/013/004  uuuuuddd  -17.972                                0.75

The order that is called the lowest from here on, polymorph S41
uududdud in 101/013/004

Heisenberg fit, E = −Σ J s·s′ over pairs of unit spins within 13.5 Å, polymorph S41: 49 orders, rms energy 18.615 meV, rms miss of an order that is left out 1.157 meV
pair   distance (Å)  pairs a cell  J (meV)  error (meV)
Cu–Cu  3.50–3.53     2             8.700    0.129
Cu–Cu  3.88–3.88     2             -0.166   0.109
Cu–Cu  4.20–4.20     2             0.018    0.115
Cu–Cu  6.10–6.10     2             -0.015   0.094
Cu–Cu  6.69–6.72     2             0.185    0.179
Cu–Cu  7.04–7.04     2             -11.776  0.094
Cu–Cu  7.28–7.29     2             0.022    0.181
Cu–Cu  7.76–7.76     2             -0.088   0.147
Cu–Cu  8.40–8.40     2             -0.112   0.071
Cu–Cu  9.16–9.19     2             0.045    0.103
Cu–Cu  9.60–9.61     2             0.175    0.119
Cu–Cu  9.85–9.85     2             -0.019   0.171
Cu–Cu  10.54–10.57   2             -0.631   0.113
Cu–Cu  10.61–10.64   2             0.157    0.150
Cu–Cu  10.89–10.89   2             -0.066   0.168
Cu–Cu  11.23–11.25   2             -0.105   0.160
Cu–Cu  11.64–11.65   2             -0.018   0.130
Cu–Cu  12.21–12.21   2             -0.147   0.073
Cu–Cu  12.49–12.49   2             -0.015   0.172
Cu–Cu  12.60–12.60   2             0.096    0.096
Cu–Cu  13.17–13.21   2             -0.039   0.141
Cu–Cu  13.32–13.32   2             -0.062   0.170
Cu–Cu  13.41–13.42   2             0.058    0.134

Our DFT code, HSE06, polymorph S41, the lowest order, run in supercell 101/013/004
Crystal: 80 atoms, lattice volume = 2533.357 Å³
Magnetization: 0.0000 μB (340.0000 up, 340.0000 down)
Absolute magnetization: 8.1906 μB (∫|ρ↑−ρ↓|, with the PAW one-centre terms)
E sigma→0 (E₀):  -305532.281949 eV

Our DFT code, HSE06, polymorph S41, a rival (uuuddddu in 101/013/004), run in supercell 101/013/004
Crystal: 80 atoms, lattice volume = 2533.357 Å³
Magnetization: 0.0000 μB (340.0000 up, 340.0000 down)
Absolute magnetization: 8.1862 μB (∫|ρ↑−ρ↓|, with the PAW one-centre terms)
E sigma→0 (E₀):  -305532.280525 eV

That rival above the lowest order, polymorph S41. It is the closest among the orders that fit one supercell with the lowest, kept their moments before the hybrid and differ from it in the fitted pairs' alignments. The hybrid's difference is rounded to a hundredth of a meV
functional  meV a primitive cell
r²SCAN+U    0.588
HSE06       0.360

Classical Monte Carlo on the fitted couplings, without anisotropy, polymorph S41. The order parameter m is the root of the spins' share in their strongest wavevector, and the other columns are the largest cell's. χ is from the net moment's mean square with nothing subtracted, so in a cell with a net moment it grows with the cell
T (K)  m, 384 spins  m, 864 spins  m, 3744 spins  C (k_B a spin)  χ (μB/T a spin)  net moment / saturation  wavevector
6.19   0.868         0.721         0.533          1.09            0.000205         0.002                    0.231 0.667 0
8.21   0.737         0.693         0.531          1.08            0.000219         0.003                    0.231 0.667 0.5
10.2   0.702         0.720         0.593          1.11            0.000232         0.003                    0.231 0.667 0.75
13.5   0.702         0.674         0.583          1.02            0.000236         0.004                    0.231 0.667 0.5
17.9   0.621         0.608         0.433          1.10            0.000242         0.004                    0.231 0.667 0.5
22.1   0.560         0.554         0.394          1.13            0.000254         0.005                    0.231 0.667 0.5
29.4   0.381         0.358         0.202          1.28            0.000241         0.006                    0.231 0.667 0
39     0.284         0.216         0.120          1.32            0.000274         0.007                    0.231 0.667 0.75
50     0.249         0.178         0.095          0.94            0.000289         0.008                    0.154 0.611 0

Peaks in that Monte Carlo, polymorph S41
spins  peak of m's variance (K)  maximum of smoothed C (K)  its height (k_B a spin)
384    8.44                      27.4                       1.43
864    21.71                     27.4                       1.69
3744   20.2                      25.5                       1.89
peak of m's variance for 8 sets of couplings drawn from the fit's errors, each cooled through half as many temperatures, 384 spins (K): 23.62, 16.79, 8.85, 8.59, 11.01, 9.92, 11.48, 23.21
their standard deviation (K): 6.24
m at the lowest temperature (2 K), from the smallest cell to the largest: 0.717, 0.892, 0.648
the largest cell's strongest wavevector at the 29 temperatures below the peak: 0.231 0.667 0 at 12; 0.231 0.667 0.5 at 10; 0.231 0.667 0.75 at 5; 0.231 0.667 0.25 at 2
its highest m there: 0.764

The lowest order after its own relaxation in r²SCAN+U+D4, polymorph S41. A supercell has its own k-mesh, so this energy doesn't compare with the primitive cell's
state         atoms  volume (Å³ an atom)  space group  E (eV)         gap (eV)  moments (μB)
lowest order  80     31.766               P1           -306124.91685  1.156     Cu +0.46,+0.46,-0.46,+0.46,-0.46,-0.46,+0.46,-0.46 Br |m| 0.00 to 0.17


Our DFT code, the lowest of the runs with spin–orbit coupling, polymorph S41. Fully relativistic potentials give this energy a zero of its own.
  R²SCAN+U gives a shell that isn't half full too little orbital moment, in an f shell by several times, so its orbital and total
  moments here are unreliable
Magnetization: |M| = 0.0000 μB,  M = (+0.0000, -0.0000, +0.0000) μB
E sigma→0 (E₀):  -305643.133142 eV
--- Hubbard shell moments (per corrected site; Tr N in electrons; μ in μ_B) ---
  shell 0 (Cu): Tr N=9.5484  μ_S=(+0.0514, -0.3572, +0.2037)  μ_L=(-0.0015, -0.0079, +0.0032)  μ=(+0.0498, -0.3651, +0.2069)
  shell 1 (Cu): Tr N=9.5480  μ_S=(+0.0515, -0.3578, +0.2040)  μ_L=(-0.0017, -0.0078, +0.0031)  μ=(+0.0497, -0.3656, +0.2071)
  shell 2 (Cu): Tr N=9.5485  μ_S=(-0.0514, +0.3569, -0.2035)  μ_L=(+0.0015, +0.0080, -0.0032)  μ=(-0.0499, +0.3649, -0.2067)
  shell 3 (Cu): Tr N=9.5482  μ_S=(+0.0514, -0.3575, +0.2038)  μ_L=(-0.0016, -0.0078, +0.0031)  μ=(+0.0498, -0.3654, +0.2069)
  shell 4 (Cu): Tr N=9.5484  μ_S=(-0.0514, +0.3572, -0.2037)  μ_L=(+0.0015, +0.0079, -0.0032)  μ=(-0.0498, +0.3651, -0.2069)
  (the other shells' lines are left out)



Our DFT code, high-frequency dielectric tensor by linear response in HSE06, polymorph S41, and the hybrid's share of exact exchange
  3.568   -0.297   -0.096
 -0.297    3.834   -0.046
 -0.096   -0.046    3.285
3 / trace = 3 / 10.687 = 0.281
Our DFT code warned that the k-mesh looks too coarse for this response.

On the structure relaxed in r2SCAN+EpsX+D4, polymorph S41 (80 atoms, P1, 31.379 Å³ an atom). The gaps are between the points of a coarse k-mesh, and so are upper limits
method and order                E (eV)         gap (eV)  net moment (μB)  moments (μB)
r2SCAN+EpsX+D4, lowest order    -306057.10262  3.564     0.0              Cu +0.63,+0.63,-0.63,+0.63,-0.63,-0.63,+0.63,-0.63 Br |m| 0.00 to 0.14
r2SCAN+EpsX+D4, parallel spins  -306057.07051  3.246     8.0              Cu +0.64,+0.63,+0.64,+0.63,+0.64,+0.63,+0.64,+0.63 Br |m| 0.00 to 0.14
HSE06+D4, lowest order          -305550.11886  2.18      0.0              Cu +0.56,+0.56,-0.56,+0.56,-0.56,-0.56,+0.56,-0.56 Br |m| 0.00 to 0.16

The lowest order's own cell after that relaxation, and its moments over 0.3 μB, polymorph S41
a =   4.8724   6.2087  -0.1730  (Å; length 7.894)
b =  11.9044  -5.7898  -0.0284  (Å; length 13.238)
c =  -0.1956   4.1263 -24.6574  (Å; length 25.001)
element  fractional position   moment (μB)
Cu       0.9034 0.8585 0.5055  +0.63
Cu       0.6549 0.1095 0.5052  +0.63
Cu       0.1557 0.1084 0.5051  -0.63
Cu       0.9024 0.3596 0.5056  +0.63
Cu       0.4034 0.3585 0.5055  -0.63
Cu       0.1550 0.6095 0.5052  -0.63
Cu       0.6558 0.6084 0.5051  +0.63
Cu       0.4024 0.8596 0.5056  -0.63

Starting structure, polymorph S1, as r²SCAN+rVV10 relaxed it
atoms  volume (Å³ an atom)
20     29.669

Our DFT code, linear response in r²SCAN+U, polymorph S1, in a first state, with U in = Cu 4.0 eV, cell repeated 1×1×1
Crystal: 20 atoms, lattice volume = 593.379 Å³
Cu (atom 2 and its equivalents): n₀ = 9.5456, χ₀ = -0.1293 eV⁻¹, χ = -0.0882 eV⁻¹, U = 3.607 eV

Our DFT code, linear response in r²SCAN+U, polymorph S1, in the lowest state of the search below, with U in = Cu 3.61 eV, cell repeated 1×1×1
Crystal: 20 atoms, lattice volume = 593.379 Å³
Cu (atom 2 and its equivalents): n₀ = 9.5413, χ₀ = -0.1299 eV⁻¹, χ = -0.0887 eV⁻¹, U = 3.571 eV

U by element, polymorph S1. The U used comes from the state before the last search, as the mean over that element's sites, and the last column is how far it moves when recalculated in that search's lowest state
element  U used (eV)  from             change (eV)
Cu       3.61         linear response  -0.04

Occupation-matrix control in r²SCAN+U, polymorph S1, Cu with 9 electrons: 5 of 5 starts converged (the shell has 5 high-spin fillings), and the lowest 5 are listed
start                                  above lowest (eV an ion)  gap (eV)  moments (μB)
↑ z2 xz yz x2-y2 xy, ↓ z2 xz yz xy     0.0000                    0.78      Cu +0.47,+0.47 Br |m| 0.00 to 0.18
↑ z2 xz yz x2-y2 xy, ↓ z2 xz x2-y2 xy  0.0000                    0.78      Cu +0.47,+0.47 Br |m| 0.00 to 0.18
↑ z2 xz yz x2-y2 xy, ↓ z2 xz yz x2-y2  0.0000                    0.78      Cu -0.47,-0.47 Br |m| 0.00 to 0.18
↑ z2 xz yz x2-y2 xy, ↓ z2 yz x2-y2 xy  0.0187                    0.84      Cu +0.48,-0.48
↑ z2 xz yz x2-y2 xy, ↓ xz yz x2-y2 xy  0.1719                    0.00      Cu +0.00,+0.00

Our DFT code, U-ramping in r²SCAN+U, polymorph S1 (some columns)
ramp step   1: up U = 0.0000 eV  F+E_penalty+E_count = -76530.36362650 eV  (n_scf = 30, accepted)
ramp step   2: up U = 0.2500 eV  F+E_penalty+E_count = -76530.29162450 eV  (n_scf = 9, accepted)
ramp step   3: up U = 0.5000 eV  F+E_penalty+E_count = -76530.21985159 eV  (n_scf = 9, accepted)
ramp step   4: up U = 1.0000 eV  F+E_penalty+E_count = -76530.07697264 eV  (n_scf = 11, accepted)
ramp step   5: up U = 1.5000 eV  F+E_penalty+E_count = -76529.93495450 eV  (n_scf = 11, accepted)
ramp step   6: up U = 2.2500 eV  F+E_penalty+E_count = -76529.72348681 eV  (n_scf = 11, accepted)
ramp step   7: up U = 3.0000 eV  F+E_penalty+E_count = -76529.51385076 eV  (n_scf = 11, accepted)
ramp step   8: up U = 3.6100 eV  F+E_penalty+E_count = -76529.34469773 eV  (n_scf = 11, accepted)

The routes to the ground state at that U, polymorph S1. Each is named for its start, which the run is free to leave. The fillings tried have the nominal charge's count of electrons, or one within an electron of it. Where none of them beat the state that the search began with, an element's lowest filling is that state's
route                          E (eV)        gap (eV)  moments (μB)
lowest of all                  -76529.3447   0.777     Cu +0.47,+0.47 Br |m| 0.00 to 0.18
each element's lowest filling  -76529.34469  0.775     Cu +0.47,+0.47 Br |m| 0.00 to 0.18
Our code's search              -76529.00098  0.0       Cu +0.00,+0.00
U-ramping                      -76529.3447   0.777     Cu +0.47,+0.47 Br |m| 0.00 to 0.18

The state that goes on, after relaxation of the cell and atoms in r²SCAN+U+D4, polymorph S1
state      atoms  volume (Å³ an atom)  space group  E (eV)        gap (eV)  moments (μB)
filling 1  20     30.551               P-1          -76531.25357  0.879     Cu +0.47,+0.47 Br |m| 0.00 to 0.19

The primitive cell to which the supercells and wavevectors below refer, and its spins, polymorph S1
a =   6.9779  -0.0026   0.0068  (Å; length 6.978)
b =  -3.3958   8.5914  -0.0132  (Å; length 9.238)
c =  -0.7641  -1.5040  10.1947  (Å; length 10.333)
element  fractional position   moment (μB)
Cu       0.7519 0.5008 0.0072  +0.47
Cu       0.2497 0.5001 0.9929  +0.47

Collinear spin orders in r²SCAN+U, polymorph S1: the lowest 14 of 32, each against parallel spins in its own supercell (rows of the matrix on the primitive cell)
supercell    spins     above parallel (meV a primitive cell)  gap (eV)
110/020/001  uddu      -9.247                                 1.20
200/010/001  uddu      -9.218                                 1.20
101/011/002  uudd      -8.834                                 1.21
101/010/002  uudd      -8.813                                 1.20
102/010/004  ududdudu  -8.193                                 1.19
102/012/004  uuuudddd  -8.192                                 1.19
120/040/001  uududdud  -7.817                                 1.19
120/040/001  uuuddddu  -7.742                                 1.18
102/013/004  udduuddu  -7.739                                 1.19
102/011/004  uuuudddd  -7.734                                 1.19
200/010/001  uudd      -7.165                                 1.18
110/020/001  uudd      -7.133                                 1.18
101/010/002  uddu      -6.776                                 1.19
101/011/002  uddu      -6.730                                 1.18

The order that is called the lowest from here on, polymorph S1
uddu in 110/020/001

Heisenberg fit, E = −Σ J s·s′ over pairs of unit spins within 11.0 Å, polymorph S1: 32 orders, rms energy 17.044 meV, rms miss of an order that is left out 0.882 meV
pair   distance (Å)  pairs a cell  J (meV)  error (meV)
Cu–Cu  3.49–3.49     2             10.214   0.113
Cu–Cu  6.98–6.98     2             -7.035   0.065
Cu–Cu  8.58–8.58     1             0.057    0.127
Cu–Cu  8.61–8.61     1             -0.002   0.126
Cu–Cu  9.24–9.24     2             -0.074   0.073
Cu–Cu  9.31–9.31     2             -0.057   0.064
Cu–Cu  10.33–10.33   2             0.023    0.065
Cu–Cu  10.47–10.47   2             -0.093   0.101
Cu–Cu  10.52–10.52   1             0.008    0.121
Cu–Cu  10.80–10.80   1             -0.016   0.117
Cu–Cu  11.00–11.00   1             0.067    0.117

Our DFT code, HSE06, polymorph S1, the lowest order, run in supercell 110/020/001
Crystal: 40 atoms, lattice volume = 1222.043 Å³
Magnetization: 0.0000 μB (170.0000 up, 170.0000 down)
Absolute magnetization: 4.1141 μB (∫|ρ↑−ρ↓|, with the PAW one-centre terms)
E sigma→0 (E₀):  -152766.323041 eV

Our DFT code, HSE06, polymorph S1, a rival (uudd in 110/020/001), run in supercell 110/020/001
Crystal: 40 atoms, lattice volume = 1222.043 Å³
Magnetization: 0.0000 μB (170.0000 up, 170.0000 down)
Absolute magnetization: 4.1072 μB (∫|ρ↑−ρ↓|, with the PAW one-centre terms)
E sigma→0 (E₀):  -152766.319936 eV

That rival above the lowest order, polymorph S1. It is the closest among the orders that fit one supercell with the lowest, kept their moments before the hybrid and differ from it in the fitted pairs' alignments. The hybrid's difference is rounded to a hundredth of a meV
functional  meV a primitive cell
r²SCAN+U    2.114
HSE06       1.550
other orders that lie below that rival in r²SCAN+U and weren't run in HSE06: 10, the nearest within 0.030 meV of the lowest

Classical Monte Carlo on the fitted couplings, without anisotropy, polymorph S1. The order parameter m is the root of the spins' share in their strongest wavevector, and the other columns are the largest cell's. χ is from the net moment's mean square with nothing subtracted, so in a cell with a net moment it grows with the cell
T (K)  m, 384 spins  m, 1536 spins  m, 3840 spins  C (k_B a spin)  χ (μB/T a spin)  net moment / saturation  wavevector
2      0.630         0.420          0.694          0.97            0.000557         0.002                    0.375 0.25 0
3.36   0.439         0.260          0.562          1.04            0.000587         0.003                    0.375 0.25 0
4.46   0.347         0.245          0.303          0.89            0.000552         0.003                    0.375 0.333 0
5.52   0.372         0.211          0.226          1.03            0.000641         0.004                    0.375 0.333 0.9
7.32   0.315         0.188          0.181          1.18            0.000632         0.005                    0.375 0.333 0
9.72   0.303         0.158          0.158          1.04            0.000648         0.005                    0.375 0.333 0
12     0.289         0.153          0.138          1.03            0.000705         0.006                    0.375 0.333 0
15.9   0.280         0.140          0.118          1.33            0.000666         0.007                    0.375 0.333 0.8
20     0.261         0.130          0.101          1.19            0.000828         0.009                    0.375 0.25 0.6
26.2   0.236         0.122          0.086          1.00            0.000807         0.010                    0.375 0 0.8
34.7   0.210         0.112          0.076          0.51            0.000807         0.011                    0.375 0.583 0.1

Peaks in that Monte Carlo, polymorph S1
spins  peak of m's variance (K)  maximum of smoothed C (K)  its height (k_B a spin)
384    3.87                      20                         1.24
1536   2.91                      11.2                       1.19
3840   4.89                      14.8                       1.41
peak of m's variance for 8 sets of couplings drawn from the fit's errors, each cooled through half as many temperatures, 384 spins (K): 12.01, 7.36, 11.98, 3.08, 6.0, 10.43, 5.57, 7.45
their standard deviation (K): 3.22
m at the lowest temperature (2 K), from the smallest cell to the largest: 0.630, 0.420, 0.694
the largest cell's strongest wavevector at the 10 temperatures below the peak: 0.375 0.25 0 at 8; 0.375 0.333 0 at 2
its highest m there: 0.694, too low to establish an order with one wavevector

The lowest order after its own relaxation in r²SCAN+U+D4, polymorph S1. A supercell has its own k-mesh, so this energy doesn't compare with the primitive cell's
state         atoms  volume (Å³ an atom)  space group  E (eV)        gap (eV)  moments (μB)
lowest order  40     30.605               P-1          -153062.5382  1.196     Cu +0.46,-0.46,-0.46,+0.46 Br |m| 0.00 to 0.17


Our DFT code, the lowest of the runs with spin–orbit coupling, polymorph S1. Fully relativistic potentials give this energy a zero of its own.
  R²SCAN+U gives a shell that isn't half full too little orbital moment, in an f shell by several times, so its orbital and total
  moments here are unreliable
Magnetization: |M| = 0.0000 μB,  M = (+0.0000, +0.0000, -0.0000) μB
E sigma→0 (E₀):  -152821.498107 eV
--- Hubbard shell moments (per corrected site; Tr N in electrons; μ in μ_B) ---
  shell 0 (Cu): Tr N=9.5483  μ_S=(+0.4028, -0.0773, -0.0348)  μ_L=(+0.0063, -0.0006, -0.0015)  μ=(+0.4091, -0.0779, -0.0364)
  shell 1 (Cu): Tr N=9.5483  μ_S=(-0.4028, +0.0773, +0.0348)  μ_L=(-0.0063, +0.0006, +0.0015)  μ=(-0.4091, +0.0779, +0.0364)
  shell 2 (Cu): Tr N=9.5483  μ_S=(-0.4028, +0.0773, +0.0348)  μ_L=(-0.0063, +0.0006, +0.0015)  μ=(-0.4091, +0.0779, +0.0364)
  shell 3 (Cu): Tr N=9.5483  μ_S=(+0.4028, -0.0773, -0.0348)  μ_L=(+0.0063, -0.0006, -0.0015)  μ=(+0.4091, -0.0779, -0.0364)



Our DFT code, high-frequency dielectric tensor by linear response in HSE06, polymorph S1, and the hybrid's share of exact exchange
  4.238    0.038    0.044
  0.038    3.581    0.095
  0.044    0.095    3.135
3 / trace = 3 / 10.953 = 0.274
Our DFT code warned that the k-mesh looks too coarse for this response.

On the structure relaxed in r2SCAN+EpsX+D4, polymorph S1 (40 atoms, P-1, 30.215 Å³ an atom). The gaps are between the points of a coarse k-mesh, and so are upper limits
method and order                E (eV)         gap (eV)  net moment (μB)  moments (μB)
r2SCAN+EpsX+D4, lowest order    -153029.57367  3.815     0.0              Cu +0.62,-0.62,-0.62,+0.62 Br |m| 0.00 to 0.14
r2SCAN+EpsX+D4, parallel spins  -153029.57671  3.341     4.0              Cu +0.62,+0.62,+0.62,+0.62 Br |m| 0.00 to 0.14
HSE06+D4, lowest order          -152775.41269  2.329     0.0              Cu +0.55,-0.55,-0.55,+0.55 Br |m| 0.00 to 0.16

The lowest order's own cell after that relaxation, and its moments over 0.3 μB, polymorph S1
a =  -3.5789  -8.5542  -0.0028  (Å; length 9.273)
b =   0.8098   1.4676 -10.1734  (Å; length 10.311)
c =  10.3156  -8.5392  -0.0532  (Å; length 13.392)
element  fractional position   moment (μB)
Cu       0.8737 0.9938 0.6258  +0.62
Cu       0.1257 0.0067 0.3746  -0.62
Cu       0.3737 0.9938 0.1258  -0.62
Cu       0.6257 0.0067 0.8746  +0.62

Starting structure, polymorph S11, as r²SCAN+rVV10 relaxed it
atoms  volume (Å³ an atom)
20     30.298

Our DFT code, linear response in r²SCAN+U, polymorph S11, in a first state, with U in = Cu 4.0 eV, cell repeated 2×2×1
Crystal: 80 atoms, lattice volume = 2423.851 Å³
Cu (atom 2 and its equivalents): n₀ = 9.5444, χ₀ = -0.1306 eV⁻¹, χ = -0.0887 eV⁻¹, U = 3.611 eV
Cu (atom 3 and its equivalents): n₀ = 9.5442, χ₀ = -0.1306 eV⁻¹, χ = -0.0888 eV⁻¹, U = 3.609 eV

Our DFT code, linear response in r²SCAN+U, polymorph S11, in the lowest state of the search below, with U in = Cu 3.61 eV, cell repeated 2×2×1
Crystal: 80 atoms, lattice volume = 2423.851 Å³
Cu (atom 2 and its equivalents): n₀ = 9.5403, χ₀ = -0.1311 eV⁻¹, χ = -0.0893 eV⁻¹, U = 3.574 eV
Cu (atom 3 and its equivalents): n₀ = 9.5401, χ₀ = -0.1312 eV⁻¹, χ = -0.0893 eV⁻¹, U = 3.572 eV

U by element, polymorph S11. The U used comes from the state before the last search, as the mean over that element's sites, and the last column is how far it moves when recalculated in that search's lowest state
element  U used (eV)  from             change (eV)
Cu       3.61         linear response  -0.04

Occupation-matrix control in r²SCAN+U, polymorph S11, Cu with 9 electrons: 5 of 5 starts converged (the shell has 5 high-spin fillings), and the lowest 5 are listed
start                                  above lowest (eV an ion)  gap (eV)  moments (μB)
↑ z2 xz yz x2-y2 xy, ↓ z2 xz yz xy     0.0000                    0.63      Cu +0.47,+0.47 Br |m| 0.00 to 0.19
↑ z2 xz yz x2-y2 xy, ↓ xz yz x2-y2 xy  0.0000                    0.63      Cu +0.47,+0.47 Br |m| 0.00 to 0.19
↑ z2 xz yz x2-y2 xy, ↓ z2 yz x2-y2 xy  0.0000                    0.63      Cu +0.47,+0.47 Br |m| 0.00 to 0.19
↑ z2 xz yz x2-y2 xy, ↓ z2 xz x2-y2 xy  0.0000                    0.63      Cu +0.47,+0.47 Br |m| 0.00 to 0.19
↑ z2 xz yz x2-y2 xy, ↓ z2 xz yz x2-y2  0.1993                    0.00      Cu +0.00,+0.00

Our DFT code, U-ramping in r²SCAN+U, polymorph S11 (some columns)
ramp step   1: up U = 0.0000 eV  F+E_penalty+E_count = -76530.27360787 eV  (n_scf = 28, accepted)
ramp step   2: up U = 0.2500 eV  F+E_penalty+E_count = -76530.20264241 eV  (n_scf = 8, accepted)
ramp step   3: up U = 0.5000 eV  F+E_penalty+E_count = -76530.13188308 eV  (n_scf = 8, accepted)
ramp step   4: up U = 1.0000 eV  F+E_penalty+E_count = -76529.99096068 eV  (n_scf = 9, accepted)
ramp step   5: up U = 1.5000 eV  F+E_penalty+E_count = -76529.85080379 eV  (n_scf = 9, accepted)
ramp step   6: up U = 2.2500 eV  F+E_penalty+E_count = -76529.64194948 eV  (n_scf = 11, accepted)
ramp step   7: up U = 3.0000 eV  F+E_penalty+E_count = -76529.43471518 eV  (n_scf = 11, accepted)
ramp step   8: up U = 3.6100 eV  F+E_penalty+E_count = -76529.26736148 eV  (n_scf = 11, accepted)

The routes to the ground state at that U, polymorph S11. Each is named for its start, which the run is free to leave. The fillings tried have the nominal charge's count of electrons, or one within an electron of it. Where none of them beat the state that the search began with, an element's lowest filling is that state's
route                          E (eV)        gap (eV)  moments (μB)
lowest of all                  -76529.26736  0.631     Cu +0.47,+0.47 Br |m| 0.00 to 0.19
each element's lowest filling  -76529.26736  0.631     Cu +0.47,+0.47 Br |m| 0.00 to 0.19
Our code's search              -76528.86872  0.0       Cu +0.00,+0.00
U-ramping                      -76529.26736  0.631     Cu +0.47,+0.47 Br |m| 0.00 to 0.19

The state that goes on, after relaxation of the cell and atoms in r²SCAN+U+D4, polymorph S11
state      atoms  volume (Å³ an atom)  space group  E (eV)        gap (eV)  moments (μB)
filling 1  20     31.352               P-1          -76531.25133  0.635     Cu +0.47,+0.47 Br |m| 0.00 to 0.19

The primitive cell to which the supercells and wavevectors below refer, and its spins, polymorph S11
a =   4.2290   0.0007  -0.0069  (Å; length 4.229)
b =   0.7217   6.1031   0.0224  (Å; length 6.146)
c =   0.1654   1.6031  24.3002  (Å; length 24.354)
element  fractional position   moment (μB)
Cu       0.3978 0.6658 0.4912  +0.47
Cu       0.8920 0.1653 0.4912  +0.47

Collinear spin orders in r²SCAN+U, polymorph S11: the lowest 14 of 50, each against parallel spins in its own supercell (rows of the matrix on the primitive cell)
supercell    spins     above parallel (meV a primitive cell)  gap (eV)
101/010/002  uddu      -32.621                                1.13
100/011/002  uddu      -32.490                                1.14
101/013/004  uududdud  -31.213                                1.13
101/013/004  uuuddddu  -30.790                                1.12
101/010/002  uudd      -29.314                                1.12
100/011/002  dduu      -29.174                                1.12
101/012/003  uuduud    -23.128                                0.96
101/010/003  ddduud    -23.033                                0.96
101/012/003  uududd    -22.641                                1.00
100/011/003  uududd    -22.559                                0.99
101/010/003  ddduuu    -22.474                                1.00
101/012/003  uuuudd    -20.891                                0.95
101/010/003  dddduu    -20.879                                0.95
101/010/004  uuduuddd  -19.587                                0.98

The order that is called the lowest from here on, polymorph S11
uddu in 101/010/002

Heisenberg fit, E = −Σ J s·s′ over pairs of unit spins within 13.5 Å, polymorph S11: 48 orders, rms energy 19.298 meV, rms miss of an order that is left out 1.536 meV
pair   distance (Å)  pairs a cell  J (meV)         error (meV)
Cu–Cu  3.51–3.53     2             8.766           0.168
Cu–Cu  3.91–3.95     2             -0.076          0.174
Cu–Cu  4.23–4.23     2             -0.050          0.174
Cu–Cu  6.15–6.15     2             0.075           0.132
Cu–Cu  6.69–6.74     2             0.105           0.230
Cu–Cu  7.04–7.04     2             -11.886         0.150
Cu–Cu  7.34–7.39     2             0.125           0.244
Cu–Cu  7.86–7.86     2             -0.142          0.170
Cu–Cu  8.46–8.46     2             -0.100          0.105
Cu–Cu  9.21–9.21     2             -0.020          0.151
Cu–Cu  9.69–9.71     2             0.109           0.150
Cu–Cu  9.85–9.85     2             0.012           0.190
Cu–Cu  10.55–10.57   2             -0.549          0.143
Cu–Cu  10.63–10.68   2             0.033           0.206
Cu–Cu  11.02–11.02   2             -0.031          0.184
Cu–Cu  11.33–11.33   1             not determined
Cu–Cu  11.38–11.38   1             not determined
Cu–Cu  11.77–11.81   2             -0.054          0.168
Cu–Cu  12.29–12.29   2             -0.095          0.099
Cu–Cu  12.52–12.52   2             -0.021          0.148
Cu–Cu  12.69–12.69   2             0.095           0.143
Cu–Cu  13.17–13.20   2             0.022           0.185
Cu–Cu  13.43–13.46   4             -0.004          0.132

Our DFT code, HSE06, polymorph S11, the lowest order, run in supercell 101/010/002
Crystal: 40 atoms, lattice volume = 1254.061 Å³
Magnetization: 0.0000 μB (170.0000 up, 170.0000 down)
Absolute magnetization: 4.1039 μB (∫|ρ↑−ρ↓|, with the PAW one-centre terms)
E sigma→0 (E₀):  -152766.174068 eV

Our DFT code, HSE06, polymorph S11, a rival (uudd in 101/010/002), run in supercell 101/010/002
Crystal: 40 atoms, lattice volume = 1254.061 Å³
Magnetization: 0.0000 μB (170.0000 up, 170.0000 down)
Absolute magnetization: 4.0904 μB (∫|ρ↑−ρ↓|, with the PAW one-centre terms)
E sigma→0 (E₀):  -152766.170323 eV

That rival above the lowest order, polymorph S11. It is the closest among the orders that fit one supercell with the lowest, kept their moments before the hybrid and differ from it in the fitted pairs' alignments. The hybrid's difference is rounded to a hundredth of a meV
functional  meV a primitive cell
r²SCAN+U    3.306
HSE06       1.870
other orders that lie below that rival in r²SCAN+U and weren't run in HSE06: 3, the nearest within 0.130 meV of the lowest
